# Thermal conductivity of the lattice: Ge2Bi3Sb3F32, polymorph S5

The nominal charges in Ge2Bi3Sb3F32 are Ge +4, Bi +3, Sb +5 and F -1.

Thermal conductivity of the lattice of polymorph S5, from three-phonon and isotope scattering in the learned potential (phono3py, relaxation times, with the terms between branches)
| T (K) | Mean over directions (W/(m K)) | Share from coherence between branches |
| --- | --- | --- |
| 100 | 0.514 | 33% |
| 200 | 0.488 | 61% |
| 300 | 0.517 | 73% |
| 600 | 0.586 | 87% |
| 900 | 0.637 | 92% |

At 300 K, in W/(m K)
| Mean | Error bar | Along a | Along b | Along c | Mean with 30 nm grains |
| --- | --- | --- | --- | --- | --- |
| 0.52 | ±0.12 | 0.560 | 0.429 | 0.560 | 0.498 |

Sources of the error bar of S5, added in quadrature
| Source | Arithmetic | Change (W/(m K)) |
| --- | --- | --- |
| Mesh, carried on to an endless one | (0.517 − 0.442)/(∛(150/36) − 1) | 0.123 |
| Range of the constants | 0.440 − 0.442 | −0.002 |

Diffusivity κ/C and effusivity √(κC) of S5, from the mean conductivity and the harmonic heat capacity
| T (K) | κ (W/(m K)) | C (MJ/(m³ K)) | Diffusivity (mm²/s) | Effusivity (W √s/(m² K)) |
| --- | --- | --- | --- | --- |
| 100 | 0.514 | 1.16 | 0.444 | 770 |
| 300 | 0.517 | 2.22 | 0.233 | 1070 |
| 600 | 0.586 | 2.57 | 0.228 | 1230 |

The modes of S5 at 300 K, with medians weighted by the heat carried as particles
| Median frequency (THz) | Speed (km/s) | Lifetime (ps) | Mean free path (nm) |
| --- | --- | --- | --- |
| 0.7 | 1.57 | 1.1 | 1.7 |

Anharmonicity of S5
| T (K) | Width ÷ frequency, capped at 100%, mean by heat capacity | Heat capacity in overdamped modes | Anharmonic share of the rms force |
| --- | --- | --- | --- |
| 100 | 3.3% | 0.0% | 24% |
| 300 | 7.3% | 0.0% | 43% |
| 600 | 13.3% | 0.0% | 58% |

Limits and warnings
The bar is the mean's alone, and covers the mesh and the range of the third-order constants, but those constants weren't tested against DFT for S5. It doesn't cover the harmonic supercell's size, four-phonon scattering, the shift of frequencies with temperature or defects, which may matter more.
The formula for the coherence counts beating within one layer, chain or molecular unit as flow, even where no force joins that unit to the next. So it can overstate the conductivity across weak bonds, and with it the mean, which the bar doesn't cover.
In S5 a coarser mesh changes the value at 300 K by −15%, so it isn't converged to better than that.
With the force constants interpolated between the supercell's own wave vectors, S5 has imaginary modes down to 0.46i THz, which are left out of any sum that meets them. At q = (0, 1/4, 0) in the conventional cell's reciprocal axes, interpolation gives 0.46i THz, and a supercell that holds that wave vector gives 0.21 THz. So that mode is an artefact of the interpolation. False softness tends to overstate the atoms' thermal motion, and makes other values that hang on the lowest modes less sure.
In S5 43% of the rms force at 300 K isn't harmonic, so its values at that temperature and above are rough.
No separate long-range electric term is added to the phonons, so the splitting of longitudinal from transverse optical modes is missing at Γ and rough near it.
The values are for a perfect crystal, and assume that the phase survives at each temperature.

Wall time and hardware
The test of anharmonicity, the third-order constants and phono3py's three runs, in the learned potential, for S5 (40 atoms in the cell): 1,232 s on one H100 and 20 CPU cores, both shared with up to five other calculations.


